# Charges and bonding: LuGa2W3, polymorph S4

Calculated with VASP (r²SCAN+rVV10 and r²SCAN).

LuGa2W3 is treated as an alloy, with no charges.

Charges and bonding of LuGa2W3 in polymorph S4
Structure: S4 (C2/m), 48 atoms
Method: Bader basins of the density in r²SCAN with rVV10, by critic2

Bader charges (e) and basin volumes (Å³), as each element's mean (± is the change with lighter settings, and at least 0.01)
Lu: +1.45 ± 0.01, volume 15.0
Ga: -0.67 ± 0.01, volume 18.6, sites from -0.79 to -0.53
W: -0.04 ± 0.01, volume 16.8, sites from -0.10 to +0.11

Hirshfeld charges (e), as each element's mean
Lu +0.17, Ga -0.06, W -0.01

Least density on the line between neighbours (e/Å³), as a mean, with their mean distance and the ELF there
Ga–Ga: 0.37 at 2.51 Å, ELF 0.55
W–W: 0.37 at 2.89 Å, ELF 0.40
Ga–W: 0.34 at 2.70 Å, ELF 0.33
Lu–Ga: 0.17 at 3.04 Å, ELF 0.16
Lu–W: 0.17 at 3.39 Å, ELF 0.19
Lu–Lu: 0.14 at 3.28 Å, ELF 0.19

Range of the smooth density's electrostatic energy at the nuclei, among each element's sites (eV; not core levels: no exchange, correlation or one-centre terms)
Lu 0.07, Ga 0.54, W 0.18

Wall time and hardware
Rough PBE steps, only to start the orbitals (for the charges), in VASP at 600 eV, 48 atoms of S4 (C2/m), 38 k-points, 416 bands: 5767 s on 16 CPU cores (AMD EPYC)
r²SCAN+rVV10, self-consistent (for the charges), in VASP at 600 eV, 48 atoms of S4 (C2/m), 38 k-points, 416 bands: 12451 s on 16 CPU cores (AMD EPYC)
r²SCAN+rVV10, ELF of converged orbitals (for the charges), in VASP at 600 eV, 48 atoms of S4 (C2/m), 38 k-points, 416 bands: 91 s on 16 CPU cores (AMD EPYC)
Rough PBE steps, only to start the orbitals (for the charges' error bars; the 3 starts that it took to settle the electrons), in VASP at 500 eV, 48 atoms of S4 (C2/m), 14 k-points, 416 bands: 4995 s on 16 CPU cores (Intel(R) Xeon(R) Processor)
r²SCAN, self-consistent (for the charges' error bars; the 4 passes that it took to settle the electrons), in VASP at 500 eV, 48 atoms of S4 (C2/m), 14 k-points, 416 bands: 11299 s on 16 CPU cores (Intel(R) Xeon(R) Processor)
Bader basins in critic2, 48 atoms of S4 (C2/m), grid 120×160×250: 28.4 s with 16 CPU threads (AMD EPYC)
Hirshfeld charges in critic2, 48 atoms of S4 (C2/m), grid 120×160×250: 62.9 s with 16 CPU threads (AMD EPYC)
